# A comparison of methods: TiMn2Se4O2 (part 1 of 2)

The nominal charges in TiMn2Se4O2 are Ti +4, Mn +4, Se -2 and O -2.

VASP's OUTCAR for polymorph S2, relaxed in r2SCAN+D3(BJ)
  FREE ENERGIE OF THE ION-ELECTRON SYSTEM (eV)
  ---------------------------------------------------
  free  energy   TOTEN  =      -262.31240507 eV
  energy  without entropy=     -262.31240507  energy(sigma->0) =     -262.31240507
 Edisp (eV)   -2.93294
  in kB      -4.79116    -5.40966    -5.97842     0.00000     0.00000     0.06945
  external pressure =       -5.39 kB  Pullay stress =        0.00 kB
 VOLUME and BASIS-vectors are now :
 -----------------------------------------------------------------------------
  energy-cutoff  :      600.00
  volume of cell :      322.00
      direct lattice vectors                 reciprocal lattice vectors
    -0.000000000 -5.161585275  0.000000000     0.000000000 -0.193738928  0.000000000
    -6.960197428 -0.000000000  0.002977317    -0.143686186  0.000000000 -0.028288228
     1.764735527  0.000000000 -8.963732873    -0.000047726  0.000000000 -0.111570061
  length of vectors
     5.161585275  6.960198064  9.135797639     0.193738928  0.146444337  0.111570071

VASP's OUTCAR for polymorph S2, relaxed in r2SCAN+D4
  FREE ENERGIE OF THE ION-ELECTRON SYSTEM (eV)
  ---------------------------------------------------
  free  energy   TOTEN  =      -261.58265294 eV
  energy  without entropy=     -261.58265294  energy(sigma->0) =     -261.58265294
  Edisp (eV):   -2.18503
  in kB      -5.56415    -6.14518    -6.54227     0.00000     0.00000     0.11713
  external pressure =       -6.08 kB  Pullay stress =        0.00 kB
 VOLUME and BASIS-vectors are now :
 -----------------------------------------------------------------------------
  energy-cutoff  :      600.00
  volume of cell :      324.27
      direct lattice vectors                 reciprocal lattice vectors
    -0.000000000 -5.173381523  0.000000000     0.000000000 -0.193297168  0.000000000
    -6.976347807  0.000000000  0.004746103    -0.143360700  0.000000000 -0.028255729
     1.771103183 -0.000000000 -8.986021779    -0.000075718  0.000000000 -0.111298874
  length of vectors
     5.173381523  6.976349421  9.158896981     0.193297168  0.146118707  0.111298900

VASP's OUTCAR for polymorph S2, relaxed in r2SCAN+rVV10
  FREE ENERGIE OF THE ION-ELECTRON SYSTEM (eV)
  ---------------------------------------------------
  free  energy   TOTEN  =      -255.35920800 eV
  energy  without entropy=     -255.35920800  energy(sigma->0) =     -255.35920800
  in kB      -5.41209    -5.86972    -6.65363     0.00000     0.00000    -0.36189
  external pressure =       -5.98 kB  Pullay stress =        0.00 kB
 VOLUME and BASIS-vectors are now :
 -----------------------------------------------------------------------------
  energy-cutoff  :      600.00
  volume of cell :      324.02
      direct lattice vectors                 reciprocal lattice vectors
    -0.000000000 -5.170958624 -0.000000000     0.000000000 -0.193387740  0.000000000
    -6.969666572 -0.000000000  0.010602888    -0.143521363  0.000000000 -0.027921276
     1.749612697  0.000000000 -8.993385360    -0.000169207  0.000000000 -0.111225752
  length of vectors
     5.170958624  6.969674637  9.161993496     0.193387740  0.146212104  0.111225880

VASP's OUTCAR for polymorph F1, relaxed in r2SCAN+D3(BJ)
  FREE ENERGIE OF THE ION-ELECTRON SYSTEM (eV)
  ---------------------------------------------------
  free  energy   TOTEN  =      -262.36310908 eV
  energy  without entropy=     -262.36310908  energy(sigma->0) =     -262.36310908
 Edisp (eV)   -2.77340
  in kB      -4.97774    -5.02425    -5.43264     0.00000     0.00000     0.01321
  external pressure =       -5.14 kB  Pullay stress =        0.00 kB
 VOLUME and BASIS-vectors are now :
 -----------------------------------------------------------------------------
  energy-cutoff  :      600.00
  volume of cell :      340.56
      direct lattice vectors                 reciprocal lattice vectors
     0.000000000 -5.183169922  0.000000000    -0.000000000 -0.192932127  0.000000000
    -7.128997101  0.000000000 -0.000391360    -0.140270639 -0.000000000 -0.028163555
     1.850473249 -0.000000000 -9.216417021     0.000005956  0.000000000 -0.108500839
  length of vectors
     5.183169922  7.128997112  9.400350735     0.192932127  0.143070046  0.108500839

VASP's OUTCAR for polymorph F1, relaxed in r2SCAN+D4
  FREE ENERGIE OF THE ION-ELECTRON SYSTEM (eV)
  ---------------------------------------------------
  free  energy   TOTEN  =      -261.68973919 eV
  energy  without entropy=     -261.68973919  energy(sigma->0) =     -261.68973919
  Edisp (eV):   -2.08165
  in kB      -4.97660    -5.03764    -5.69524     0.00000     0.00000    -0.03334
  external pressure =       -5.24 kB  Pullay stress =        0.00 kB
 VOLUME and BASIS-vectors are now :
 -----------------------------------------------------------------------------
  energy-cutoff  :      600.00
  volume of cell :      343.14
      direct lattice vectors                 reciprocal lattice vectors
    -0.000000000 -5.197814826  0.000000000     0.000000000 -0.192388539  0.000000000
    -7.151613833 -0.000000000  0.004595514    -0.139846711  0.000000000 -0.028217361
     1.862783455  0.000000000 -9.232051746    -0.000069613  0.000000000 -0.108332330
  length of vectors
     5.197814826  7.151615310  9.418107116     0.192388539  0.142665070  0.108332352

VASP's OUTCAR for polymorph F1, relaxed in r2SCAN+rVV10
  FREE ENERGIE OF THE ION-ELECTRON SYSTEM (eV)
  ---------------------------------------------------
  free  energy   TOTEN  =      -255.40642755 eV
  energy  without entropy=     -255.40642755  energy(sigma->0) =     -255.40642755
  in kB      -5.48313    -5.53921    -5.69574     0.00000     0.00000    -0.05010
  external pressure =       -5.57 kB  Pullay stress =        0.00 kB
 VOLUME and BASIS-vectors are now :
 -----------------------------------------------------------------------------
  energy-cutoff  :      600.00
  volume of cell :      342.41
      direct lattice vectors                 reciprocal lattice vectors
    -0.000000000 -5.194462684  0.000000000     0.000000000 -0.192512693  0.000000000
    -7.145619365 -0.000000000  0.004457785    -0.139963386  0.000000000 -0.028058364
     1.849538847  0.000000000 -9.226044532    -0.000067627  0.000000000 -0.108402368
  length of vectors
     5.194462684  7.145620756  9.409606350     0.192512693  0.142748104  0.108402389

VASP's OUTCAR for polymorph F2, relaxed in r2SCAN+D3(BJ)
  FREE ENERGIE OF THE ION-ELECTRON SYSTEM (eV)
  ---------------------------------------------------
  free  energy   TOTEN  =      -786.93418604 eV
  energy  without entropy=     -786.93418604  energy(sigma->0) =     -786.93418604
 Edisp (eV)   -8.63096
  in kB      -5.56143    -6.21400    -5.56121     0.00000     0.00000    -0.29150
  external pressure =       -5.78 kB  Pullay stress =        0.00 kB
 VOLUME and BASIS-vectors are now :
 -----------------------------------------------------------------------------
  energy-cutoff  :      600.00
  volume of cell :      985.11
      direct lattice vectors                 reciprocal lattice vectors
    -0.000000000 -5.173661262  0.000000000     0.000000000 -0.193286717  0.000000000
    -7.010109818 -0.000000000 -0.003028157    -0.142647485  0.000000000 -0.008409091
     1.601165044  0.000000000-27.161339418     0.000015903 -0.000000000 -0.036816098
  length of vectors
     5.173661262  7.010110472 27.208492947     0.193286717  0.142895129  0.036816102

VASP's OUTCAR for polymorph F2, relaxed in r2SCAN+D4
  FREE ENERGIE OF THE ION-ELECTRON SYSTEM (eV)
  ---------------------------------------------------
  free  energy   TOTEN  =      -784.80056922 eV
  energy  without entropy=     -784.80056922  energy(sigma->0) =     -784.80056922
  Edisp (eV):   -6.44619
  in kB      -6.37185    -7.03069    -6.24897     0.00000     0.00000    -0.33346
  external pressure =       -6.55 kB  Pullay stress =        0.00 kB
 VOLUME and BASIS-vectors are now :
 -----------------------------------------------------------------------------
  energy-cutoff  :      600.00
  volume of cell :      992.39
      direct lattice vectors                 reciprocal lattice vectors
    -0.000000000 -5.186817151  0.000000000     0.000000000 -0.192796463  0.000000000
    -7.028745040 -0.000000000 -0.006009572    -0.142265786  0.000000000 -0.008330663
     1.593895346  0.000000000-27.219535329     0.000031410 -0.000000000 -0.036736481
  length of vectors
     5.186817151  7.028747609 27.266162288     0.192796463  0.142509487  0.036736494

VASP's OUTCAR for polymorph F2, relaxed in r2SCAN+rVV10
  FREE ENERGIE OF THE ION-ELECTRON SYSTEM (eV)
  ---------------------------------------------------
  free  energy   TOTEN  =      -766.07166361 eV
  energy  without entropy=     -766.07166361  energy(sigma->0) =     -766.07166361
  in kB      -6.49954    -6.54624    -6.55974     0.00000     0.00000    -0.01950
  external pressure =       -6.54 kB  Pullay stress =        0.00 kB
 VOLUME and BASIS-vectors are now :
 -----------------------------------------------------------------------------
  energy-cutoff  :      600.00
  volume of cell :      991.69
      direct lattice vectors                 reciprocal lattice vectors
    -0.000000000 -5.183432998  0.000000000    -0.000000000 -0.192922336  0.000000000
    -7.025237745  0.000000000 -0.011942035    -0.142329164  0.000000000 -0.008690588
     1.662676933 -0.000000000-27.230310975     0.000062419 -0.000000000 -0.036719971
  length of vectors
     5.183432998  7.025247895 27.281025097     0.192922336  0.142594240  0.036720024

VASP's OUTCAR for polymorph S3, relaxed in r2SCAN+D3(BJ)
  FREE ENERGIE OF THE ION-ELECTRON SYSTEM (eV)
  ---------------------------------------------------
  free  energy   TOTEN  =      -786.98059597 eV
  energy  without entropy=     -786.98059597  energy(sigma->0) =     -786.98059597
 Edisp (eV)   -8.47640
  in kB      -5.77394    -5.98194    -5.79547     0.00000     0.00000    -0.12796
  external pressure =       -5.85 kB  Pullay stress =        0.00 kB
 VOLUME and BASIS-vectors are now :
 -----------------------------------------------------------------------------
  energy-cutoff  :      600.00
  volume of cell :     1003.06
      direct lattice vectors                 reciprocal lattice vectors
     0.000000000 -5.177126843  0.000000000     0.000000000 -0.193157330  0.000000000
    -7.065920501  0.000000000  0.002853948    -0.141527639 -0.000000000 -0.008075726
     1.564663663 -0.000000000-27.420837026    -0.000014730 -0.000000000 -0.036469457
  length of vectors
     5.177126843  7.065921077 27.465441478     0.193157330  0.141757857  0.036469460

VASP's OUTCAR for polymorph S3, relaxed in r2SCAN+D4
  FREE ENERGIE OF THE ION-ELECTRON SYSTEM (eV)
  ---------------------------------------------------
  free  energy   TOTEN  =      -784.90448247 eV
  energy  without entropy=     -784.90448247  energy(sigma->0) =     -784.90448247
  Edisp (eV):   -6.34640
  in kB      -6.03213    -6.06314    -6.10066     0.00000     0.00000    -0.21158
  external pressure =       -6.07 kB  Pullay stress =        0.00 kB
 VOLUME and BASIS-vectors are now :
 -----------------------------------------------------------------------------
  energy-cutoff  :      600.00
  volume of cell :     1010.66
      direct lattice vectors                 reciprocal lattice vectors
     0.000000000 -5.190577053  0.000000000     0.000000000 -0.192656807  0.000000000
    -7.089034846  0.000000000 -0.002313049    -0.141060329  0.000000000 -0.007959097
     1.549712863  0.000000000-27.465806730     0.000011879  0.000000000 -0.036408237
  length of vectors
     5.190577053  7.089035223 27.509491985     0.192656807  0.141284690  0.036408239

VASP's OUTCAR for polymorph S3, relaxed in r2SCAN+rVV10
  FREE ENERGIE OF THE ION-ELECTRON SYSTEM (eV)
  ---------------------------------------------------
  free  energy   TOTEN  =      -766.11479537 eV
  energy  without entropy=     -766.11479537  energy(sigma->0) =     -766.11479537
  in kB      -5.91229    -6.07078    -5.88081     0.00000     0.00000    -0.29883
  external pressure =       -5.95 kB  Pullay stress =        0.00 kB
 VOLUME and BASIS-vectors are now :
 -----------------------------------------------------------------------------
  energy-cutoff  :      600.00
  volume of cell :     1008.87
      direct lattice vectors                 reciprocal lattice vectors
     0.000000000 -5.188338934  0.000000000     0.000000000 -0.192739914  0.000000000
    -7.081884951 -0.000000000 -0.014002103    -0.141188959 -0.000000000 -0.008286957
     1.611395980  0.000000000-27.454145996     0.000072009  0.000000000 -0.036420145
  length of vectors
     5.188338934  7.081898793 27.501395044     0.192739914  0.141431948  0.036420216

VASP's OUTCAR for polymorph S11, relaxed in r2SCAN+D3(BJ)
  FREE ENERGIE OF THE ION-ELECTRON SYSTEM (eV)
  ---------------------------------------------------
  free  energy   TOTEN  =      -262.35579697 eV
  energy  without entropy=     -262.35579697  energy(sigma->0) =     -262.35579697
 Edisp (eV)   -2.72798
  in kB      -5.60032    -5.57874    -5.65112    -0.00128    -0.00939    -0.03037
  external pressure =       -5.61 kB  Pullay stress =        0.00 kB
 VOLUME and BASIS-vectors are now :
 -----------------------------------------------------------------------------
  energy-cutoff  :      600.00
  volume of cell :      346.42
      direct lattice vectors                 reciprocal lattice vectors
     5.294387241  0.009069205  0.004424212     0.188902338 -0.000633302 -0.026305779
     0.024944206  6.927357326  0.012351197    -0.000219269  0.144415967 -0.033643256
     1.323440677  2.203629243  9.450603051    -0.000088146 -0.000188444  0.105869637
  length of vectors
     5.294396857  6.927413247  9.793945838     0.190726213  0.148283135  0.105869842

VASP's OUTCAR for polymorph S11, relaxed in r2SCAN+D4
  FREE ENERGIE OF THE ION-ELECTRON SYSTEM (eV)
  ---------------------------------------------------
  free  energy   TOTEN  =      -261.69260093 eV
  energy  without entropy=     -261.69260093  energy(sigma->0) =     -261.69260093
  Edisp (eV):   -2.04586
  in kB      -5.83524    -6.03111    -6.00524     0.05661     0.04182     0.04937
  external pressure =       -5.96 kB  Pullay stress =        0.00 kB
 VOLUME and BASIS-vectors are now :
 -----------------------------------------------------------------------------
  energy-cutoff  :      600.00
  volume of cell :      349.31
      direct lattice vectors                 reciprocal lattice vectors
     5.300249952  0.007495114  0.003104845     0.188686285 -0.000501241 -0.025996034
     0.020050592  6.947068157  0.011583284    -0.000184125  0.144001676 -0.033303403
     1.313475697  2.196720080  9.491208091    -0.000061500 -0.000175579  0.105409814
  length of vectors
     5.300256161  6.947106749  9.830250686     0.190469312  0.147802683  0.105409978

VASP's OUTCAR for polymorph S11, relaxed in r2SCAN+rVV10
  FREE ENERGIE OF THE ION-ELECTRON SYSTEM (eV)
  ---------------------------------------------------
  free  energy   TOTEN  =      -255.44407525 eV
  energy  without entropy=     -255.44407525  energy(sigma->0) =     -255.44407525
  in kB      -5.62604    -5.26210    -5.13036    -0.03007     0.00587     0.06304
  external pressure =       -5.34 kB  Pullay stress =        0.00 kB
 VOLUME and BASIS-vectors are now :
 -----------------------------------------------------------------------------
  energy-cutoff  :      600.00
  volume of cell :      348.21
      direct lattice vectors                 reciprocal lattice vectors
     5.302161551  0.007416213  0.003424916     0.188620132 -0.000674790 -0.026104306
     0.026314998  6.941398440  0.010709076    -0.000179952  0.144115519 -0.033476539
     1.317829193  2.200329985  9.465272014    -0.000068047 -0.000162809  0.105696689
  length of vectors
     5.302167844  6.941456581  9.806604923     0.190419128  0.147952674  0.105696836

VASP's OUTCAR for polymorph S10, relaxed in r2SCAN+D3(BJ)
  FREE ENERGIE OF THE ION-ELECTRON SYSTEM (eV)
  ---------------------------------------------------
  free  energy   TOTEN  =      -525.33969381 eV
  energy  without entropy=     -525.30308884  energy(sigma->0) =     -525.32139133
 Edisp (eV)   -5.56621
  in kB      -5.50083    -5.50212    -5.93654    -0.02026     0.01955     0.06573
  external pressure =       -5.65 kB  Pullay stress =        0.00 kB
 VOLUME and BASIS-vectors are now :
 -----------------------------------------------------------------------------
  energy-cutoff  :      600.00
  volume of cell :      678.87
      direct lattice vectors                 reciprocal lattice vectors
     6.887968311  0.000137657 -0.002160660     0.145181873 -0.036238213  0.001459221
     2.342082151  9.383101210 -0.000721386    -0.000007699  0.106575129 -0.017753826
     0.331187663  1.749806751 10.503839018     0.000029864 -0.000000135  0.095202368
  length of vectors
     6.887968651  9.670984316 10.653738454     0.149643288  0.108043772  0.095202372

VASP's OUTCAR for polymorph S10, relaxed in r2SCAN+D4
  FREE ENERGIE OF THE ION-ELECTRON SYSTEM (eV)
  ---------------------------------------------------
  free  energy   TOTEN  =      -523.97603063 eV
  energy  without entropy=     -523.93915229  energy(sigma->0) =     -523.95759146
  Edisp (eV):   -4.16180
  in kB      -5.87591    -5.87811    -6.47873    -0.01019    -0.01897     0.06728
  external pressure =       -6.08 kB  Pullay stress =        0.00 kB
 VOLUME and BASIS-vectors are now :
 -----------------------------------------------------------------------------
  energy-cutoff  :      600.00
  volume of cell :      684.75
      direct lattice vectors                 reciprocal lattice vectors
     6.905637133 -0.002589721 -0.003625969     0.144796478 -0.036036093  0.001450559
     2.344372098  9.419482245 -0.010675502     0.000030556  0.106135385 -0.017609865
     0.329115861  1.746042954 10.524043987     0.000049919  0.000095247  0.095003144
  length of vectors
     6.905638570  9.706845022 10.672979204     0.149220388  0.107586375  0.095003205

VASP's OUTCAR for polymorph S10, relaxed in r2SCAN+rVV10
  FREE ENERGIE OF THE ION-ELECTRON SYSTEM (eV)
  ---------------------------------------------------
  free  energy   TOTEN  =      -511.50846203 eV
  energy  without entropy=     -511.47156827  energy(sigma->0) =     -511.49001515
  in kB      -5.66893    -5.81731    -6.22258    -0.10929     0.00270     0.05872
  external pressure =       -5.90 kB  Pullay stress =        0.00 kB
 VOLUME and BASIS-vectors are now :
 -----------------------------------------------------------------------------
  energy-cutoff  :      600.00
  volume of cell :      682.83
      direct lattice vectors                 reciprocal lattice vectors
     6.898037292  0.004523997  0.017711132     0.144987954 -0.036068525  0.001742607
     2.339124574  9.403585347  0.016393776    -0.000024591  0.106379209 -0.017594941
     0.306760058  1.741913566 10.531200234    -0.000243799 -0.000104940  0.094980397
  length of vectors
     6.898061512  9.690159437 10.678695752     0.149417140  0.107824481  0.094980768

VASP's OUTCAR for polymorph S15, relaxed in r2SCAN+D3(BJ)
  FREE ENERGIE OF THE ION-ELECTRON SYSTEM (eV)
  ---------------------------------------------------
  free  energy   TOTEN  =      -262.34475663 eV
  energy  without entropy=     -262.33002477  energy(sigma->0) =     -262.33739070
 Edisp (eV)   -2.85139
  in kB      -4.53339    -5.86143    -6.69595     0.16588    -0.31881     0.13981
  external pressure =       -5.70 kB  Pullay stress =        0.00 kB
 VOLUME and BASIS-vectors are now :
 -----------------------------------------------------------------------------
  energy-cutoff  :      600.00
  volume of cell :      331.59
      direct lattice vectors                 reciprocal lattice vectors
     3.739536118 -0.000136158  0.001060436     0.267413495 -0.000235348 -0.002315895
     0.006482580  7.370601049 -0.000486195     0.000013258  0.135672199 -0.029332989
     0.106475407  2.600990650 12.030261762    -0.000023571  0.000005504  0.083122730
  length of vectors
     3.739536271  7.370603916 12.308683416     0.267423627  0.138806952  0.083122733

VASP's OUTCAR for polymorph S15, relaxed in r2SCAN+D4
  FREE ENERGIE OF THE ION-ELECTRON SYSTEM (eV)
  ---------------------------------------------------
  free  energy   TOTEN  =      -261.64547170 eV
  energy  without entropy=     -261.63219415  energy(sigma->0) =     -261.63883292
  Edisp (eV):   -2.13492
  in kB      -4.73305    -5.56568    -6.40111    -0.07822    -0.36010    -0.06916
  external pressure =       -5.57 kB  Pullay stress =        0.00 kB
 VOLUME and BASIS-vectors are now :
 -----------------------------------------------------------------------------
  energy-cutoff  :      600.00
  volume of cell :      334.02
      direct lattice vectors                 reciprocal lattice vectors
     3.741169787 -0.001162243  0.000708560     0.267296457 -0.000161106 -0.002280836
     0.004462432  7.389671807  0.000995956     0.000047578  0.135327918 -0.029234469
     0.104673274  2.610116520 12.082539100    -0.000015679 -0.000011146  0.082766604
  length of vectors
     3.741170034  7.389673221 12.361691464     0.267306237  0.138449637  0.082766607

VASP's OUTCAR for polymorph S15, relaxed in r2SCAN+rVV10
  FREE ENERGIE OF THE ION-ELECTRON SYSTEM (eV)
  ---------------------------------------------------
  free  energy   TOTEN  =      -255.41265624 eV
  energy  without entropy=     -255.39832044  energy(sigma->0) =     -255.40548834
  in kB      -4.78543    -5.65796    -6.70208     0.18318    -0.26177     0.11931
  external pressure =       -5.72 kB  Pullay stress =        0.00 kB
 VOLUME and BASIS-vectors are now :
 -----------------------------------------------------------------------------
  energy-cutoff  :      600.00
  volume of cell :      333.62
      direct lattice vectors                 reciprocal lattice vectors
     3.745561943 -0.000011137  0.015289507     0.266987306 -0.000245871 -0.001144357
     0.006792273  7.385056672 -0.002028800     0.000120027  0.135400414 -0.029305120
     0.054097531  2.610252820 12.060547860    -0.000338447  0.000023088  0.082911494
  length of vectors
     3.745593149  7.385060074 12.339901175     0.266989872  0.138535470  0.082912188

VASP's OUTCAR for polymorph S12, relaxed in r2SCAN+D3(BJ)
  FREE ENERGIE OF THE ION-ELECTRON SYSTEM (eV)
  ---------------------------------------------------
  free  energy   TOTEN  =      -524.65160766 eV
  energy  without entropy=     -524.65160766  energy(sigma->0) =     -524.65160766
 Edisp (eV)   -5.55259
  in kB      -5.63742    -4.74540    -5.19550     0.00000     0.00000     0.22757
  external pressure =       -5.19 kB  Pullay stress =        0.00 kB
 VOLUME and BASIS-vectors are now :
 -----------------------------------------------------------------------------
  energy-cutoff  :      600.00
  volume of cell :      680.62
      direct lattice vectors                 reciprocal lattice vectors
    -0.224891069  0.000000000  5.394129740     0.000015307  0.000000000  0.185387355
     8.850356832  0.000000000 -0.000730775     0.112990184  0.000000000  0.004710766
     0.000000000 14.256806983  0.000000000     0.000000000  0.070141933  0.000000000
  length of vectors
     5.398815763  8.850356862 14.256806983     0.185387355  0.113088341  0.070141933

VASP's OUTCAR for polymorph S12, relaxed in r2SCAN+D4
  FREE ENERGIE OF THE ION-ELECTRON SYSTEM (eV)
  ---------------------------------------------------
  free  energy   TOTEN  =      -523.28868262 eV
  energy  without entropy=     -523.28868262  energy(sigma->0) =     -523.28868262
  Edisp (eV):   -4.15157
  in kB      -6.16106    -5.29840    -5.78389     0.00000     0.00000     0.28497
  external pressure =       -5.75 kB  Pullay stress =        0.00 kB
 VOLUME and BASIS-vectors are now :
 -----------------------------------------------------------------------------
  energy-cutoff  :      600.00
  volume of cell :      686.26
      direct lattice vectors                 reciprocal lattice vectors
    -0.229659091  0.000000000  5.402981103     0.000147794  0.000000000  0.185089291
     8.885781023  0.000000000 -0.007095286     0.112543168  0.000000000  0.004783759
     0.000000000 14.294701512  0.000000000     0.000000000  0.069955990  0.000000000
  length of vectors
     5.407859844  8.885783856 14.294701512     0.185089350  0.112644791  0.069955990

VASP's OUTCAR for polymorph S12, relaxed in r2SCAN+rVV10
  FREE ENERGIE OF THE ION-ELECTRON SYSTEM (eV)
  ---------------------------------------------------
  free  energy   TOTEN  =      -510.79172141 eV
  energy  without entropy=     -510.79172141  energy(sigma->0) =     -510.79172141
  in kB      -5.84843    -5.02286    -5.14027     0.00000     0.00000     0.19219
  external pressure =       -5.34 kB  Pullay stress =        0.00 kB
 VOLUME and BASIS-vectors are now :
 -----------------------------------------------------------------------------
  energy-cutoff  :      600.00
  volume of cell :      684.76
      direct lattice vectors                 reciprocal lattice vectors
    -0.237840110 -0.000000000  5.400077232    -0.000431259  0.000000000  0.185163542
     8.882487395  0.000000000  0.020687936     0.112569530 -0.000000000  0.004957994
     0.000000000 14.274477939  0.000000000    -0.000000000  0.070055101  0.000000000
  length of vectors
     5.405312390  8.882511487 14.274477939     0.185164045  0.112678661  0.070055101

VASP's OUTCAR for polymorph S9, relaxed in r2SCAN+D3(BJ)
  FREE ENERGIE OF THE ION-ELECTRON SYSTEM (eV)
  ---------------------------------------------------
  free  energy   TOTEN  =      -524.58576665 eV
  energy  without entropy=     -524.58576665  energy(sigma->0) =     -524.58576665
 Edisp (eV)   -5.54803
  in kB      -5.88262    -6.30605    -6.32758     0.00053    -0.06003    -0.09366
  external pressure =       -6.17 kB  Pullay stress =        0.00 kB
 VOLUME and BASIS-vectors are now :
 -----------------------------------------------------------------------------
  energy-cutoff  :      600.00
  volume of cell :      680.57
      direct lattice vectors                 reciprocal lattice vectors
     5.300817478  0.015002451 -0.007063844     0.188633945  0.014299633  0.018211434
    -0.777528614 10.252461000  0.003396950    -0.000234820  0.097509517  0.030881586
    -0.908017168 -3.967469685 12.520497719     0.000106488 -0.000018388  0.079870925
  length of vectors
     5.300843415 10.281902492 13.165415831     0.190049733  0.102283104  0.079870999

VASP's OUTCAR for polymorph S9, relaxed in r2SCAN+D4
  FREE ENERGIE OF THE ION-ELECTRON SYSTEM (eV)
  ---------------------------------------------------
  free  energy   TOTEN  =      -523.22943404 eV
  energy  without entropy=     -523.22943404  energy(sigma->0) =     -523.22943404
  Edisp (eV):   -4.15487
  in kB      -6.11756    -5.93035    -5.77119     0.00074     0.11059     0.05944
  external pressure =       -5.94 kB  Pullay stress =        0.00 kB
 VOLUME and BASIS-vectors are now :
 -----------------------------------------------------------------------------
  energy-cutoff  :      600.00
  volume of cell :      685.95
      direct lattice vectors                 reciprocal lattice vectors
     5.311206384  0.016042434 -0.006661038     0.188261574  0.014147721  0.018471378
    -0.773715953 10.297331919 -0.001234272    -0.000254492  0.097097120  0.030928633
    -0.930108233 -3.997268947 12.541342884     0.000099966  0.000017070  0.079749132
  length of vectors
     5.311234789 10.326358629 13.195777419     0.189693885  0.101904346  0.079749197

VASP's OUTCAR for polymorph S9, relaxed in r2SCAN+rVV10
  FREE ENERGIE OF THE ION-ELECTRON SYSTEM (eV)
  ---------------------------------------------------
  free  energy   TOTEN  =      -510.72983574 eV
  energy  without entropy=     -510.72983574  energy(sigma->0) =     -510.72983574
  in kB      -3.68603    -5.99777    -6.33897     0.22393    -0.13881    -0.52877
  external pressure =       -5.34 kB  Pullay stress =        0.00 kB
 VOLUME and BASIS-vectors are now :
 -----------------------------------------------------------------------------
  energy-cutoff  :      600.00
  volume of cell :      683.38
      direct lattice vectors                 reciprocal lattice vectors
     5.287595322 -0.005293968 -0.000208269     0.189137339  0.014735811  0.017759087
    -0.802944100 10.304326146  0.001357558     0.000098384  0.097050214  0.030890122
    -0.866750496 -3.991425907 12.542974675     0.000003130 -0.000010259  0.079722856
  length of vectors
     5.287597976 10.335562800 13.191245236     0.190539923  0.101847697  0.079722857
